# Powder patterns and thermal motion: Li4Fe2SnBr14, polymorph S111

DFT here is VASP in r²SCAN+rVV10.

The nominal charges in Li4Fe2SnBr14 are Li +1, Fe +3, Sn +4 and Br -1.

Conventional cell of polymorph S111 at 300 K, from DFT's static cell and the learned potential's expansion by zero-point and thermal motion together
| Space group | a (Å) | b | c | α (°) | β | γ |
| --- | --- | --- | --- | --- | --- | --- |
| P1 | 9.901 | 13.872 | 14.218 | 109.6 | 104.6 | 102.9 |

Its highest X-ray peaks from 2θ = 3.1° to 70°, simulated for a wavelength of 1.5406 Å and lines 0.12° wide, each given by the reflection that adds the most at its top, and how far the learned potential's own cell would shift that
| h k l | d (Å) | 2θ (°) | Peak's height (highest = 100) | Shift in 2θ (°) |
| --- | --- | --- | --- | --- |
| 1 0 −2 | 6.299 | 14.05 | 36 | 0.15 |
| 2 0 −4 | 3.150 | 28.31 | 42 | 0.31 |
| 3 −3 0 | 2.944 | 30.34 | 99 | 0.20 |
| 1 4 −3 | 2.934 | 30.44 | 100 | 0.20 |
| 1 1 3 | 2.917 | 30.63 | 92 | 0.22 |
| 2 5 0 | 1.906 | 47.67 | 42 | 0.24 |

Mean square displacements in S111 at 300 K, in the learned potential (Å²)
| Li | Fe | Br | Sn |
| --- | --- | --- | --- |
| 0.0339 | 0.0171 | 0.0183 | 0.0138 |

Limits and warnings
Texture, absorption, anomalous scattering and diffuse scattering are left out.
The neutron pattern is the nuclei's alone, with no magnetic lines.
In S111 45% of the rms force at 600 K isn't harmonic, so its values at that temperature and above are rough.
For Li in S111 48% of the rms force isn't harmonic at 300 K, so that element's motion is rough from there.
No separate long-range electric term is added to the phonons, so the splitting of longitudinal from transverse optical modes is missing at Γ and rough near it.
Fluorescence from Fe would raise the background at this wavelength (copper Kα₁).
